# Phonons of TiH2 in DFT: Sc2Ti3Si3H30

Calculated with VASP (r²SCAN+rVV10) and phonopy.

## The displacements

| Run | Atom | Displacement (Å) | Energy above the undisplaced cell (meV) | Restoring force over displacement (eV/Å²) | Electronic steps |
| --- | --- | --- | --- | --- | --- |
| 1 | H 1 | 0.0000 0.0141 0.0141 | 1.05 | 5.965 | 16 |
| 2 | Ti 55 | 0.0000 0.0141 0.0141 | 2.50 | 13.015 | 17 |
| 3 | H 1 | 0.0000 −0.0141 −0.0141 | 1.04 | 5.972 | 16 |
| 4 | Ti 55 | 0.0000 −0.0141 −0.0141 | 2.50 | 12.936 | 17 |

## The run that the report quotes

```
DAV:  11    -0.632430099873E+03   -0.15837E-03   -0.21483E-03 16232   0.265E-01    0.112E-01
DAV:  12    -0.632430071832E+03    0.28041E-04   -0.67837E-04 16440   0.145E-01    0.888E-02
DAV:  13    -0.632429984618E+03    0.87214E-04   -0.61689E-04 16864   0.137E-01    0.377E-02
DAV:  14    -0.632429990525E+03   -0.59068E-05   -0.21821E-04 16856   0.764E-02    0.171E-02
DAV:  15    -0.632430000319E+03   -0.97944E-05   -0.64074E-05 14448   0.378E-02    0.954E-03
DAV:  16    -0.632430004165E+03   -0.38457E-05   -0.19664E-05  9800   0.261E-02    0.603E-03
DAV:  17    -0.632430005442E+03   -0.12777E-05   -0.98220E-06  9472   0.198E-02
   1 F= -.63243001E+03 E0= -.63230234E+03  d E =-.255322E+00
```

```
  FREE ENERGIE OF THE ION-ELECTRON SYSTEM (eV)
  ---------------------------------------------------
  free  energy   TOTEN  =      -632.43000544 eV

  energy  without entropy=     -632.17468354  energy(sigma->0) =     -632.30234449
 POSITION                                       TOTAL-FORCE (eV/Angst)
 -----------------------------------------------------------------------------------
      1.09842      1.09842      1.09842         0.022138      0.027098      0.027098
      1.09842      3.29526      3.29526         0.000082     -0.002358     -0.002358
      1.09842      5.49210      5.49210        -0.018351      0.023899      0.023899
      3.29526      1.09842      3.29526        -0.000906      0.000087     -0.001236
      3.29526      3.29526      5.49210         0.001162     -0.001175      0.000167
      3.29526      5.49210      7.68894        -0.000056     -0.000091     -0.000111
      5.49210      1.09842      5.49210         0.000166      0.004930      0.005333
      5.49210      3.29526      7.68894        -0.001266      0.000949      0.001225
      5.49210      5.49210      9.88578         0.001356      0.001330      0.000783
      3.29526      3.29526      1.09842        -0.000906     -0.001236      0.000087
      3.29526      5.49210      3.29526         0.001162      0.000167     -0.001175
      3.29526      7.68894      5.49210        -0.000056     -0.000111     -0.000091
      5.49210      3.29526      3.29526        -0.000027     -0.000187     -0.000187
      5.49210      5.49210      5.49210         0.000324      0.000039      0.000039
      5.49210      7.68894      7.68894         0.000028      0.000128      0.000128
      7.68894      3.29526      5.49210         0.000740      0.000889     -0.000612
      7.68894      5.49210      7.68894         0.000004     -0.000124     -0.000078
      7.68894      7.68894      9.88578        -0.000421     -0.000721      0.000762
      5.49210      5.49210      1.09842         0.000166      0.005333      0.004930
      5.49210      7.68894      3.29526        -0.001266      0.001225      0.000949
      5.49210      9.88578      5.49210         0.001356      0.000783      0.001330
      7.68894      5.49210      3.29526         0.000740     -0.000612      0.000889
      7.68894      7.68894      5.49210         0.000004     -0.000078     -0.000124
      7.68894      9.88578      7.68894        -0.000421      0.000762     -0.000721
      9.88578      5.49210      5.49210         0.000190      0.000596      0.000596
      9.88578      7.68894      7.68894         0.000006      0.000722      0.000722
      9.88578      9.88578      9.88578        -0.000048      0.000621      0.000621
      3.29526      3.29526      3.29526         0.000048      0.000621      0.000621
      3.29526      5.49210      5.49210        -0.000190      0.000596      0.000596
      3.29526      7.68894      7.68894        -0.000006      0.000722      0.000722
      5.49210      3.29526      5.49210        -0.000740      0.000889     -0.000612
      5.49210      5.49210      7.68894        -0.000004     -0.000124     -0.000078
      5.49210      7.68894      9.88578         0.000421     -0.000721      0.000762
      7.68894      3.29526      7.68894         0.001266      0.000949      0.001225
      7.68894      5.49210      9.88578        -0.001356      0.001330      0.000783
      7.68894      7.68894     12.08262        -0.000166      0.004930      0.005333
      5.49210      5.49210      3.29526        -0.000740     -0.000612      0.000889
      5.49210      7.68894      5.49210        -0.000004     -0.000078     -0.000124
      5.49210      9.88578      7.68894         0.000421      0.000762     -0.000721
      7.68894      5.49210      5.49210        -0.000324      0.000039      0.000039
      7.68894      7.68894      7.68894        -0.000028      0.000128      0.000128
      7.68894      9.88578      9.88578         0.000027     -0.000187     -0.000187
      9.88578      5.49210      7.68894         0.000056     -0.000091     -0.000111
      9.88578      7.68894      9.88578         0.000906      0.000087     -0.001236
      9.88578      9.88578     12.08262        -0.001162     -0.001175      0.000167
      7.68894      7.68894      3.29526         0.001266      0.001225      0.000949
      7.68894      9.88578      5.49210        -0.001356      0.000783      0.001330
      7.68894     12.08262      7.68894        -0.000166      0.005333      0.004930
      9.88578      7.68894      5.49210         0.000056     -0.000111     -0.000091
      9.88578      9.88578      7.68894         0.000906     -0.001236      0.000087
      9.88578     12.08262      9.88578        -0.001162      0.000167     -0.001175
     12.08262      7.68894      7.68894        -0.022138      0.027098      0.027098
     12.08262      9.88578      9.88578        -0.000082     -0.002358     -0.002358
     12.08262     12.08262     12.08262         0.018351      0.023899      0.023899
      0.00000      0.01414      0.01414         0.000000     -0.184057     -0.184057
      0.00000      2.19684      2.19684         0.000000      0.023687      0.023687
      0.00000      4.39368      4.39368         0.000000      0.024297      0.024297
      2.19684      0.00000      2.19684         0.012037     -0.007727      0.012064
      2.19684      2.19684      4.39368         0.000236     -0.001241     -0.000883
      2.19684      4.39368      6.59052        -0.011718      0.012292     -0.007346
      4.39368      0.00000      4.39368         0.011718     -0.007346      0.012292
      4.39368      2.19684      6.59052        -0.012037      0.012064     -0.007727
      4.39368      4.39368      8.78736        -0.000236     -0.000883     -0.001241
      2.19684      2.19684      0.00000         0.012037      0.012064     -0.007727
      2.19684      4.39368      2.19684         0.000236     -0.000883     -0.001241
      2.19684      6.59052      4.39368        -0.011718     -0.007346      0.012292
      4.39368      2.19684      2.19684         0.001389     -0.002028     -0.002028
      4.39368      4.39368      4.39368        -0.001368     -0.001953     -0.001953
      4.39368      6.59052      6.59052        -0.000707     -0.000901     -0.000901
      6.59052      2.19684      4.39368         0.000000     -0.000300     -0.000118
      6.59052      4.39368      6.59052         0.000000      0.003151     -0.000737
      6.59052      6.59052      8.78736         0.000000     -0.000314      0.004110
      4.39368      4.39368      0.00000         0.011718      0.012292     -0.007346
      4.39368      6.59052      2.19684        -0.012037     -0.007727      0.012064
      4.39368      8.78736      4.39368        -0.000236     -0.001241     -0.000883
      6.59052      4.39368      2.19684         0.000000     -0.000118     -0.000300
      6.59052      6.59052      4.39368         0.000000     -0.000737      0.003151
      6.59052      8.78736      6.59052         0.000000      0.004110     -0.000314
      8.78736      4.39368      4.39368         0.001368     -0.001953     -0.001953
      8.78736      6.59052      6.59052         0.000707     -0.000901     -0.000901
      8.78736      8.78736      8.78736        -0.001389     -0.002028     -0.002028
 -----------------------------------------------------------------------------------
    total drift:                                0.000000      0.000577      0.000577
```

## Frequencies at the wave vectors that the supercell holds, in THz

(0.000, 0.000, −0.333): 4.43 4.43 8.66 35.01 35.01 37.92 38.70 39.90 39.90

(−0.333, 0.000, −0.333): 5.45 5.45 9.29 35.92 35.92 35.98 40.21 40.49 40.49

(0.333, −0.333, 0.000): 6.28 8.27 8.67 35.32 36.65 38.19 38.40 39.38 41.62

Further known sources of error: the electrons' incomplete convergence.
